# Phonons of Ru in DFT: CrGaPRu3O9

Calculated with VASP (r²SCAN+rVV10) and phonopy.

## The displacements

| Run | Atom | Displacement (Å) | Energy above the undisplaced cell (meV) | Restoring force over displacement (eV/Å²) | Electronic steps |
| --- | --- | --- | --- | --- | --- |
| 1 | Ru 1 | −0.0107 0.0000 −0.0169 | 3.06 | 15.271 | 15 |
| 2 | Ru 1 | 0.0107 0.0000 0.0169 | 3.06 | 15.289 | 15 |

## The run that the report quotes

```
DAV:   9    -0.119319189723E+04    0.51510E-03   -0.53516E-03 34296   0.359E-01    0.987E-02
DAV:  10    -0.119319195163E+04   -0.54397E-04   -0.16688E-03 34768   0.180E-01    0.628E-02
DAV:  11    -0.119319192132E+04    0.30314E-04   -0.50051E-04 33424   0.107E-01    0.230E-02
DAV:  12    -0.119319194661E+04   -0.25290E-04   -0.18271E-04 41320   0.393E-02    0.158E-02
DAV:  13    -0.119319195208E+04   -0.54742E-05   -0.48763E-05 29960   0.266E-02    0.979E-03
DAV:  14    -0.119319195561E+04   -0.35290E-05   -0.15824E-05 17504   0.148E-02    0.471E-03
DAV:  15    -0.119319195573E+04   -0.11754E-06   -0.62998E-06 15688   0.106E-02
   1 F= -.11931920E+04 E0= -.11930919E+04  d E =-.200140E+00
```

```
  FREE ENERGIE OF THE ION-ELECTRON SYSTEM (eV)
  ---------------------------------------------------
  free  energy   TOTEN  =     -1193.19195573 eV

  energy  without entropy=    -1192.99181615  energy(sigma->0) =    -1193.09188594
 POSITION                                       TOTAL-FORCE (eV/Angst)
 -----------------------------------------------------------------------------------
    -13.45794     -3.11045     -7.44169        -0.171987      0.020078     -0.253040
    -10.77490     -3.11045     -7.45860         0.017175      0.013041     -0.000777
    -16.16235      1.55522     -7.45860         0.015965      0.023198      0.007984
    -13.46863      1.55522     -7.45860         0.001376      0.020083     -0.004940
    -10.77490      1.55522     -7.45860         0.016118      0.017265      0.007785
     -8.08118      1.55522     -7.45860         0.015826      0.026169     -0.000437
    -14.81549     -0.77761     -7.45860         0.005140      0.008251     -0.001756
    -12.12176     -0.77761     -7.45860         0.004584      0.032206     -0.001944
     -9.42804     -0.77761     -7.45860         0.005465      0.021529     -0.004477
     -6.73431     -0.77761     -7.45860         0.004021      0.021043     -0.000970
    -12.12176      3.88806     -7.45860         0.004263      0.019752     -0.001241
    -17.50921     -0.77761     -7.45860         0.004613      0.019187     -0.004377
     -5.38745      1.55522     -3.19654         0.001230      0.020186      0.016114
    -10.77490     -3.11045     -3.19654        -0.000043      0.019656     -0.000216
     -8.08117     -3.11045     -3.19654         0.000940      0.020027      0.016033
    -13.46863      1.55522     -3.19654        -0.001576      0.017278      0.001680
    -10.77490      1.55522     -3.19654        -0.001429      0.020155      0.007563
     -8.08118      1.55522     -3.19654        -0.000991      0.022689      0.001507
    -14.81549     -0.77761     -3.19654        -0.001460      0.022204     -0.002261
    -12.12176     -0.77761     -3.19654         0.002352      0.018645      0.000661
     -9.42804     -0.77761     -3.19654         0.003356      0.021493      0.000668
     -6.73431     -0.77761     -3.19654        -0.001766      0.018387     -0.003084
     -4.04059     -0.77761     -3.19654        -0.001217      0.020278      0.003277
     -9.42804      3.88806     -3.19654        -0.001317      0.020695      0.003000
    -12.12176     -3.88806     -5.32757         0.045444     -0.043801      0.047040
    -17.50921      0.77761     -5.32757         0.004041     -0.022504      0.000937
    -14.81549      0.77761     -5.32757         0.001206     -0.018249      0.001054
    -12.12176      0.77761     -5.32757        -0.000582     -0.016236     -0.001677
     -9.42804      0.77761     -5.32757        -0.000164     -0.023203     -0.002521
     -6.73431      0.77761     -5.32757        -0.011435     -0.029445      0.010641
    -13.46862     -1.55522     -5.32757         0.003708      0.012035      0.029425
    -10.77490     -1.55522     -5.32757         0.008840     -0.014163      0.015026
     -8.08117     -1.55522     -5.32757        -0.002520     -0.019668     -0.001522
    -13.46863      3.11045     -5.32757        -0.002302     -0.028707      0.010463
    -10.77490      3.11045     -5.32757         0.002594     -0.020674      0.001204
    -16.16235     -1.55522     -5.32757        -0.006963     -0.017238      0.005441
     -4.04059      0.77761     -1.06551         0.003302     -0.018264      0.000193
     -9.42804     -3.88806     -1.06551         0.042151      0.000813      0.040138
    -14.81549      0.77761     -1.06551        -0.011593     -0.011587      0.008673
    -12.12176      0.77761     -1.06551        -0.000280     -0.017280     -0.002383
     -9.42804      0.77761     -1.06551        -0.000840     -0.023901     -0.001809
     -6.73431      0.77761     -1.06551         0.001879     -0.022042      0.000476
    -13.46862     -1.55522     -1.06551        -0.002897     -0.020553     -0.001961
    -10.77490     -1.55522     -1.06551         0.008335     -0.025811      0.014341
     -8.08117     -1.55522     -1.06551         0.003849     -0.050538      0.024639
     -5.38745     -1.55522     -1.06551        -0.006815     -0.022685      0.004822
    -10.77490      3.11045     -1.06551         0.002623     -0.019086      0.000761
     -8.08118      3.11045     -1.06551        -0.002222     -0.010708      0.009844
 -----------------------------------------------------------------------------------
    total drift:                               -0.000100     -0.000013      0.000104
```

## Frequencies at the wave vectors that the supercell holds, in THz

(0.500, 0.000, 0.000): 4.02 5.13 5.36 6.33 6.59 6.80

(0.000, 0.000, 0.500): 4.14 4.14 4.14 4.14 6.48 6.48

(0.167, 0.167, −0.167): 4.15 4.91 6.55 6.59 7.14 7.65

(0.167, −0.333, 0.333): 4.28 5.53 5.65 6.71 7.35 7.90

(0.500, 0.500, 0.500): 4.84 4.84 5.43 5.43 7.67 7.67

(0.333, 0.333, 0.167): 5.53 5.53 6.41 6.41 6.63 7.86

(0.333, 0.333, −0.333): 5.56 5.56 6.97 7.07 7.07 7.82
